# A search for the first decomposition for F1-1: AlCrGaAgBr8O

Its self-consistent runs, the preliminary ones and those for corrections included. Energies and band edges depend on the cutoff and k-points, and different programs and functionals share no zero
| Program | Functional | Cutoff (eV) | Cell | Å³/atom | k-points | Energy (eV) | Pressure (GPa) | Largest force (eV/Å) |
| --- | --- | --- | --- | --- | --- | --- | --- | --- |
| VASP | r2scan+rvv10 (spin) | 500 | Al2Br6 | 28.460 | 10 | −101.70177 |  | 0.0433 |
| VASP | r2scan+rvv10 | 600 | Al2Br6 | 26.944 | 7 | −101.73501 | −0.002 | 0.0038 |
| VASP | r2scan+rvv10 | 600 | Al2Br6 | 26.944 | 33 | −101.73824 | 0.012 | 0.0031 |
| VASP | r2scan+rvv10 (spin) | 500 | Al4O6 | 8.514 | 13 | −95.09788 |  | 0.0294 |
| VASP | r2scan+rvv10 | 600 | Al4O6 | 8.441 | 10 | −95.10422 | 0.030 | 0.0027 |
| VASP | r2scan+rvv10 | 600 | Al4O6 | 8.441 | 32 | −95.10554 | 0.064 | 0.0028 |
| VASP | r2scan+rvv10 (spin) | 500 | Cr2Br6 | 28.369 | 5 | −119.93638 |  | 0.0331 |
| VASP | r2scan+rvv10 (spin) | 600 | Cr2Br6 | 26.500 | 4 | −120.01671 | −0.007 | 0.0011 |
| VASP | r2scan+rvv10 | 500 | Cr2Br6 | 26.500 | 5 | −114.64652 |  | 0.4905 |
| VASP | r2scan+rvv10 (spin) | 500 | Cr2Br6 | 26.500 | 5 | −119.98254 |  | 0.0041 |
| VASP | r2scan+rvv10 (spin) | 500 | Cr2Br6 | 26.500 | 5 | −119.95065 |  | 0.0166 |
| VASP | r2scan+rvv10 (spin) | 500 | Cr4Br12 | 26.500 | 4 | −239.95921 |  | 0.0073 |
| VASP | r2scan+rvv10 (spin) | 500 | Cr2Br6 | 26.500 | 8 | −119.98251 |  | 0.0044 |
| VASP | r2scan+rvv10 (spin) | 500 | Cr4Br12 | 26.500 | 4 | −239.89876 |  | 0.0161 |
| VASP | r2scan+rvv10 (spin) | 600 | Cr2Br6 | 26.500 | 19 | −120.01570 | 0.071 | 0.0031 |
| VASP | r2scan+rvv10 (spin) | 500 | Ga2Ag2Br8 | 34.100 | 6 | −173.09906 |  | 0.0090 |
| VASP | r2scan+rvv10 | 600 | Ga2Ag2Br8 | 32.304 | 4 | −173.15267 | −0.009 | 0.0014 |
| VASP | r2scan+rvv10 | 600 | Ga2Ag2Br8 | 32.304 | 12 | −173.19628 | −0.064 | 0.0127 |
| VASP | r2scan+rvv10 (spin) | 500 | Al4Br12 | 35.867 | 6 | −202.96089 |  | 0.0739 |
| VASP | r2scan+rvv10 | 600 | Al4Br12 | 32.164 | 5 | −203.10776 | 0.010 | 0.0068 |
| VASP | r2scan+rvv10 | 600 | Al4Br12 | 32.164 | 18 | −203.11099 | 0.019 | 0.0074 |
| VASP | r2scan+rvv10 (spin) | 500 | Ga4Br12 | 35.573 | 6 | −215.09193 |  | 0.2479 |
| VASP | r2scan+rvv10 | 600 | Ga4Br12 | 31.828 | 4 | −215.28682 | −0.036 | 0.0111 |
| VASP | r2scan+rvv10 | 600 | Ga4Br12 | 31.828 | 18 | −215.28801 | −0.027 | 0.0148 |
| VASP | r2scan+rvv10 (spin) | 500 | Ag2Br2 | 24.278 | 22 | −65.35922 |  | 0.0236 |
| VASP | r2scan+rvv10 | 600 | Ag2Br2 | 23.610 | 14 | −65.40734 | 0.035 | 0.0174 |
| VASP | r2scan+rvv10 | 600 | Ag2Br2 | 23.610 | 67 | −65.41058 | 0.064 | 0.0176 |
| VASP | r2scan+rvv10 (spin) | 500 | Cr2Br6 | 31.342 | 5 | −119.78610 |  | 0.0491 |
| VASP | r2scan+rvv10 (spin) | 600 | Cr2Br6 | 26.516 | 4 | −120.01693 | −0.064 | 0.0119 |
| VASP | r2scan+rvv10 (spin) | 600 | Cr2Br6 | 26.514 | 4 | −120.01679 | 0.004 | 0.0026 |
| VASP | r2scan+rvv10 | 500 | Cr2Br6 | 26.514 | 5 | −114.64656 |  | 0.4921 |
| VASP | r2scan+rvv10 (spin) | 500 | Cr2Br6 | 26.514 | 5 | −119.98250 |  | 0.0037 |
| VASP | r2scan+rvv10 (spin) | 500 | Cr2Br6 | 26.514 | 5 | −119.95059 |  | 0.0203 |
| VASP | r2scan+rvv10 (spin) | 500 | Cr4Br12 | 26.514 | 4 | −239.95922 |  | 0.0054 |
| VASP | r2scan+rvv10 (spin) | 500 | Cr2Br6 | 26.514 | 8 | −119.98243 |  | 0.0060 |
| VASP | r2scan+rvv10 (spin) | 500 | Cr4Br12 | 26.514 | 4 | −239.89871 |  | 0.0188 |
| VASP | r2scan+rvv10 (spin) | 600 | Cr2Br6 | 26.514 | 19 | −120.01572 | 0.070 | 0.0009 |
| VASP | r2scan+rvv10 (spin) | 500 | Cr2Br6 | 31.342 | 14 | −119.78608 |  | 0.0490 |
| VASP | r2scan+rvv10 (spin) | 500 | Cr2Br6 | 31.342 | 14 | −119.75584 |  | 0.0468 |
| VASP | r2scan+rvv10 (spin) | 500 | Cr4Br12 | 31.342 | 8 | −239.57105 |  | 0.0500 |
| VASP | r2scan+rvv10 (spin) | 500 | Al2Ag2Br8 | 34.029 | 6 | −167.14679 |  | 0.0267 |
| VASP | r2scan+rvv10 | 600 | Al2Ag2Br8 | 32.136 | 4 | −167.20376 | −0.014 | 0.0099 |
| VASP | r2scan+rvv10 | 600 | Al2Ag2Br8 | 32.136 | 12 | −167.23980 | −0.055 | 0.0189 |
| VASP | r2scan+rvv10 (spin) | 500 | Cr1Al2Br8 | 35.156 | 8 | −147.17086 |  | 0.0877 |
| VASP | r2scan+rvv10 (spin) | 600 | Cr1Al2Br8 | 31.992 | 5 | −147.28199 | 0.017 | 0.0117 |
| VASP | r2scan+rvv10 (spin) | 600 | Cr1Al2Br8 | 31.147 | 6 | −147.31921 | −0.002 | 0.0254 |
| VASP | r2scan+rvv10 (spin) | 600 | Cr1Al2Br8 | 31.140 | 6 | −147.30864 | 0.001 | 0.0023 |
| VASP | r2scan+rvv10 (spin) | 500 | Cr2Al4Br16 | 31.140 | 7 | −294.60928 |  | 0.0057 |
| VASP | r2scan+rvv10 (spin) | 500 | Cr1Al2Br8 | 31.140 | 11 | −147.30510 |  | 0.0052 |
| VASP | r2scan+rvv10 (spin) | 500 | Cr1Al2Br8 | 31.140 | 8 | −147.30430 |  | 0.0048 |
| VASP | r2scan+rvv10 (spin) | 600 | Cr1Al2Br8 | 31.140 | 23 | −147.32321 | 0.003 | 0.0078 |
| VASP | r2scan+rvv10 (spin) | 500 | Cr1Al2Br8 | 35.156 | 14 | −147.17124 |  | 0.0877 |
| VASP | r2scan+rvv10 (spin) | 500 | Cr2Al4Br16 | 35.156 | 9 | −294.34294 |  | 0.0900 |
| VASP | r2scan+rvv10 (spin) | 500 | Cr1Al2Br8 | 35.156 | 18 | −147.17117 |  | 0.0877 |
| VASP | r2scan+rvv10 (spin) | 500 | Cr1Ga2Br8 | 35.646 | 8 | −153.11468 |  | 0.0481 |
| VASP | r2scan+rvv10 (spin) | 600 | Cr1Ga2Br8 | 32.161 | 5 | −153.24547 | −0.014 | 0.0062 |
| VASP | r2scan+rvv10 (spin) | 600 | Cr1Ga2Br8 | 32.003 | 6 | −153.25832 | 0.002 | 0.0053 |
| VASP | r2scan+rvv10 (spin) | 500 | Cr2Ga4Br16 | 32.003 | 6 | −306.47019 |  | 0.0126 |
| VASP | r2scan+rvv10 (spin) | 500 | Cr1Ga2Br8 | 32.003 | 9 | −153.23313 |  | 0.0274 |
| VASP | r2scan+rvv10 (spin) | 500 | Cr1Ga2Br8 | 32.003 | 8 | −153.23220 |  | 0.0269 |
| VASP | r2scan+rvv10 (spin) | 600 | Cr1Ga2Br8 | 32.003 | 23 | −153.26020 | 0.025 | 0.0054 |
| VASP | r2scan+rvv10 (spin) | 500 | Cr1Ga2Br8 | 35.646 | 14 | −153.11556 |  | 0.0487 |
| VASP | r2scan+rvv10 (spin) | 500 | Cr2Ga4Br16 | 35.646 | 9 | −306.23538 |  | 0.0614 |
| VASP | r2scan+rvv10 (spin) | 500 | Cr1Ga2Br8 | 35.646 | 18 | −153.11535 |  | 0.0488 |
